# Thermal expansion and heat capacity: Li4Fe2SnBr14, polymorph S20

The nominal charges in Li4Fe2SnBr14 are Li +1, Fe +3, Sn +4 and Br -1.

Thermal expansion and heat capacity of polymorph S20, from harmonic phonons in the learned potential
| At 300 K | Value | Error bar | The bar covers |
| --- | --- | --- | --- |
| Volume expansion, first order (10⁻⁶/K) | 99.1 | ±13.0 | supercell, mesh and strain; the two theories |
| Volume expansion, quasi-harmonic over volume (10⁻⁶/K) | 86.1 | ±13.1 | the two theories; the fit's range |
| Grüneisen parameter, αBV/Cv | 1.08 | ±0.14 | supercell, mesh and strain; the two theories |
| Cp (J/(K mol of atoms)) | 24.62 | ±0.23 | supercell, mesh and strain; the expansion's bar |
| Vibrational entropy (J/(K mol of atoms)) | 39.05 | ±0.04 | supercell, mesh and strain |
| Static bulk modulus (GPa) | 17.0 | ±0.1 | supercell, mesh and strain |
| Bulk modulus, quasi-harmonic over volume (GPa) | 15.3 | ±0.4 | the fit's range |
| Cp (J/(g K)) | 0.375 | ±0.004 | supercell, mesh and strain; the expansion's bar |
| Debye temperature of the hot limit, from the mean square frequency (K) | 302 | not calculated | nothing |

Linear expansion of S20 at 300 K, to first order (10⁻⁶/K)
| Run | Along a | Along b | Along c | Least principal value | Middle | Greatest |
| --- | --- | --- | --- | --- | --- | --- |
| Main | 30.1 | 33.0 | 33.0 | 29.3 | 31.8 | 37.9 |
| Repeated with other settings | 29.2 | 33.7 | 34.1 | 28.9 | 32.6 | 37.7 |

Against temperature
| T (K) | Volume expansion, first order (10⁻⁶/K) | Volume expansion, quasi-harmonic over volume (10⁻⁶/K) | Cp, first order (J/(g K)) | Bulk modulus, quasi-harmonic over volume (GPa) |
| --- | --- | --- | --- | --- |
| 100 | 78.1 | 72.8 | 0.270 | 16.2 |
| 200 | 94.7 | 85.9 | 0.350 | 15.7 |
| 300 | 99.1 | 86.1 | 0.375 | 15.3 |
| 400 | 100.8 | 82.9 | 0.388 | 15.1 |

Sources of the error bar on the first-order volume expansion of S20, added in quadrature
| Source | Arithmetic | Change (10⁻⁶/K) |
| --- | --- | --- |
| supercell, mesh and strain | 99.20 − 99.10 | 0.10 |
| the two theories | 86.13 − 99.10 | −12.97 |

Limits and warnings
No bar covers anharmonicity beyond the quasi-harmonic level or the functional's error.
With the force constants interpolated between the supercell's own wave vectors, S20 has imaginary modes down to 0.20i THz, which are left out of any sum that meets them. At q = (1/27, 2/27, −11/27) in the conventional cell's reciprocal axes, interpolation gives 0.20i THz, and a supercell that holds that wave vector gives 0.33 THz. So that mode is an artefact of the interpolation.
The potential has no spins, so magnetic order, its heat capacity and its coupling to the lattice are left out.
In S20 47% of the rms force at 600 K isn't harmonic, so its values at that temperature and above are rough.
For Li in S20 51% of the rms force isn't harmonic at 300 K, so that element's motion is rough from there.
No separate long-range electric term is added to the phonons, so the splitting of longitudinal from transverse optical modes is missing at Γ and rough near it.
Values above room temperature assume that the phase survives.

Wall time and hardware
The relaxation and the phonons at rest, under strain and at each volume, with their tests, in the learned potential, for S20 (42 atoms in the cell): 29 s on one H100 and 20 CPU cores, both shared with up to five other calculations.
